# Fermi surface and conduction: MnSn4HN3, polymorph F3

The nominal charges in MnSn4HN3 are Mn +2, Sn +2, H -1 and N -3.

The Fermi surface of state F3-66, which stands for 1% of the polymorph at 300 K (VASP, r²SCAN+U; no spin–orbit coupling; BoltzTraP2; directions are Cartesian; ± is the change on a mesh twice as coarse)
| Quantity at 300 K | Value |
| --- | --- |
| Bands that are partly filled | 9 |
| The widest one's width (eV) | 1.62 |
| States per eV and atom | 0.146 ± 0.013 |
| Mean σ/τ (10¹⁹ S/(m s)) | 14 ± 6 |
| Unscreened plasma energy along (−0.01, 0.02, 1.00) (eV) | 0.45 ± 0.04 |
| Unscreened plasma energy along (0.79, −0.61, 0.02) (eV) | 3.0 ± 0.9 |
| Unscreened plasma energy along (0.61, 0.79, −0.01) (eV) | 3.4 ± 0.7 |
| Root mean square speed (10⁶ m/s) | 0.57 |
| Resistivity times free path, for grains side by side (10⁻¹⁶ Ω m²) | 47 ± 13 |
| Seebeck coefficient with one time between collisions (μV/K) | −2.5 ± 0.9 |

Spins
6 atoms start with a moment (parallel, which needn't be the lowest order), and on the density's mesh the cell ends with 28.43 μB. The moments are kept fully ordered at every temperature. U − J is 2.4 eV on Mn, as fixed by matching HSE06's moment in this compound.

Conditions
The crystal conducts over twenty times worse along (−0.01, 0.02, 1.00) than across it, so band transport hardly applies that way. The open shells' filling and moments are those in which this run settled, from one start. A lower state could change these values by far more than their error bars.

Wall time and hardware
VASP, r²SCAN+U, the density and the bands on the dense mesh, with their sums; 54 atoms; 17726 s on 60 CPUs (AMD EPYC)
